# A comparison of methods: BeXe5Cl12 (part 1 of 2)

The nominal charges in BeXe5Cl12 are Be +2, Xe +2 and Cl -1.

VASP's OUTCAR for polymorph S14, relaxed in r2SCAN+D3(BJ)
  FREE ENERGIE OF THE ION-ELECTRON SYSTEM (eV)
  ---------------------------------------------------
  free  energy   TOTEN  =      -406.11110118 eV
  energy  without entropy=     -406.11110118  energy(sigma->0) =     -406.11110118
 Edisp (eV)   -2.76493
  in kB      -0.16907    -0.10128    -0.17755     0.04111     0.00667     0.02625
  external pressure =       -0.15 kB  Pullay stress =        0.00 kB
 VOLUME and BASIS-vectors are now :
 -----------------------------------------------------------------------------
  energy-cutoff  :      600.00
  volume of cell :     1336.40
      direct lattice vectors                 reciprocal lattice vectors
     5.168542054 -0.009233328  0.004976975     0.193468662 -0.012734361 -0.013763048
     0.974908898 14.820141109 -0.008043555     0.000140259  0.067455381 -0.020513492
     1.589805287  5.301214654 17.443077963    -0.000055137  0.000034739  0.057323799
  length of vectors
     5.168552698 14.852174741 18.300036243     0.194375175  0.070505683  0.057323836

VASP's OUTCAR for polymorph S14, relaxed in r2SCAN+D4
  FREE ENERGIE OF THE ION-ELECTRON SYSTEM (eV)
  ---------------------------------------------------
  free  energy   TOTEN  =      -405.70937542 eV
  energy  without entropy=     -405.70937542  energy(sigma->0) =     -405.70937542
  Edisp (eV):   -2.32353
  in kB      -0.20665    -0.25614    -0.22954     0.00414    -0.02992     0.04117
  external pressure =       -0.23 kB  Pullay stress =        0.00 kB
 VOLUME and BASIS-vectors are now :
 -----------------------------------------------------------------------------
  energy-cutoff  :      600.00
  volume of cell :     1356.52
      direct lattice vectors                 reciprocal lattice vectors
     5.171658622 -0.004870964  0.010590920     0.193377920 -0.012788715 -0.013868591
     0.987864234 14.934595023  0.002657348     0.000104880  0.066955324 -0.020419909
     1.613876873  5.354589423 17.565579451    -0.000116610 -0.000002418  0.056940971
  length of vectors
     5.171671760 14.967231250 18.434364863     0.194295932  0.069999994  0.056941090

VASP's OUTCAR for polymorph S14, relaxed in r2SCAN+rVV10
  FREE ENERGIE OF THE ION-ELECTRON SYSTEM (eV)
  ---------------------------------------------------
  free  energy   TOTEN  =      -393.49706485 eV
  energy  without entropy=     -393.49706485  energy(sigma->0) =     -393.49706485
  in kB      -0.24368    -0.19454    -0.19251    -0.02527    -0.00167     0.01979
  external pressure =       -0.21 kB  Pullay stress =        0.00 kB
 VOLUME and BASIS-vectors are now :
 -----------------------------------------------------------------------------
  energy-cutoff  :      600.00
  volume of cell :     1285.49
      direct lattice vectors                 reciprocal lattice vectors
     5.147006022 -0.005214276  0.062416168     0.194412064 -0.013560846 -0.011387699
     1.012603798 14.573215230 -0.066978742     0.000327643  0.068498395 -0.021295981
     1.373973877  5.317394690 17.124507098    -0.000707320  0.000317344  0.058354053
  length of vectors
     5.147387100 14.608506246 17.983637949     0.195216872  0.071733230  0.058359203

VASP's OUTCAR for polymorph S42, relaxed in r2SCAN+D3(BJ)
  FREE ENERGIE OF THE ION-ELECTRON SYSTEM (eV)
  ---------------------------------------------------
  free  energy   TOTEN  =      -406.10685578 eV
  energy  without entropy=     -406.10685578  energy(sigma->0) =     -406.10685578
 Edisp (eV)   -2.77177
  in kB      -0.11398     0.01482     0.02671    -0.04050    -0.05091     0.04172
  external pressure =       -0.02 kB  Pullay stress =        0.00 kB
 VOLUME and BASIS-vectors are now :
 -----------------------------------------------------------------------------
  energy-cutoff  :      600.00
  volume of cell :     1331.17
      direct lattice vectors                 reciprocal lattice vectors
     5.230453337 -0.006860173  0.005368532     0.191202160 -0.002026725 -0.016369762
     0.160315345 15.087876149  0.004500078     0.000107594  0.066283240 -0.020126810
     1.498677581  5.120394167 16.870908648    -0.000060872 -0.000017035  0.059284208
  length of vectors
     5.230460591 15.088728506 17.694406730     0.191912331  0.069271697  0.059284241

VASP's OUTCAR for polymorph S42, relaxed in r2SCAN+D4
  FREE ENERGIE OF THE ION-ELECTRON SYSTEM (eV)
  ---------------------------------------------------
  free  energy   TOTEN  =      -405.70465834 eV
  energy  without entropy=     -405.70465834  energy(sigma->0) =     -405.70465834
  Edisp (eV):   -2.32883
  in kB      -0.12789    -0.18558    -0.09936    -0.04464     0.01301     0.02167
  external pressure =       -0.14 kB  Pullay stress =        0.00 kB
 VOLUME and BASIS-vectors are now :
 -----------------------------------------------------------------------------
  energy-cutoff  :      600.00
  volume of cell :     1352.16
      direct lattice vectors                 reciprocal lattice vectors
     5.237416892 -0.006868772  0.011100494     0.190966056 -0.002015502 -0.016457986
     0.160530302 15.195972026  0.001721171     0.000128631  0.065807815 -0.019970073
     1.518896188  5.153730081 16.992981865    -0.000124760 -0.000005349  0.058860597
  length of vectors
     5.237433160 15.196820021 17.822160701     0.191684538  0.068771280  0.058860730

VASP's OUTCAR for polymorph S42, relaxed in r2SCAN+rVV10
  FREE ENERGIE OF THE ION-ELECTRON SYSTEM (eV)
  ---------------------------------------------------
  free  energy   TOTEN  =      -393.50165064 eV
  energy  without entropy=     -393.50165064  energy(sigma->0) =     -393.50165064
  in kB      -0.23768    -0.23648    -0.21695    -0.00199    -0.02408    -0.00183
  external pressure =       -0.23 kB  Pullay stress =        0.00 kB
 VOLUME and BASIS-vectors are now :
 -----------------------------------------------------------------------------
  energy-cutoff  :      600.00
  volume of cell :     1282.38
      direct lattice vectors                 reciprocal lattice vectors
     5.209391920 -0.007857748 -0.075634676     0.191677637 -0.002385675 -0.019267903
     0.204403407 14.840540044  0.195914478    -0.000181768  0.067643541 -0.019546935
     1.731194954  4.809212348 16.626518703     0.000874091 -0.000807913  0.060287558
  length of vectors
     5.209946884 14.843240618 17.394444043     0.192658402  0.070411394  0.060299307

VASP's OUTCAR for polymorph S61, relaxed in r2SCAN+D3(BJ)
  FREE ENERGIE OF THE ION-ELECTRON SYSTEM (eV)
  ---------------------------------------------------
  free  energy   TOTEN  =      -406.05652253 eV
  energy  without entropy=     -406.05652253  energy(sigma->0) =     -406.05652253
 Edisp (eV)   -2.73788
  in kB      -0.11868    -0.21250    -0.21803     0.06712    -0.00712     0.00186
  external pressure =       -0.18 kB  Pullay stress =        0.00 kB
 VOLUME and BASIS-vectors are now :
 -----------------------------------------------------------------------------
  energy-cutoff  :      600.00
  volume of cell :     1348.72
      direct lattice vectors                 reciprocal lattice vectors
     5.150541674 -0.003164533 -0.000134283     0.194141672 -0.019841843 -0.018140810
     1.526542176 14.927481572  0.009740878     0.000040699  0.066998019 -0.017844942
     2.116776179  4.671559876 17.543985468     0.000001463 -0.000037351  0.057009360
  length of vectors
     5.150542647 15.005336784 18.278283266     0.195994328  0.069333817  0.057009373

VASP's OUTCAR for polymorph S61, relaxed in r2SCAN+D4
  FREE ENERGIE OF THE ION-ELECTRON SYSTEM (eV)
  ---------------------------------------------------
  free  energy   TOTEN  =      -405.65520678 eV
  energy  without entropy=     -405.65520678  energy(sigma->0) =     -405.65520678
  Edisp (eV):   -2.30362
  in kB      -0.15754    -0.22958    -0.25517     0.08073     0.02466    -0.01294
  external pressure =       -0.21 kB  Pullay stress =        0.00 kB
 VOLUME and BASIS-vectors are now :
 -----------------------------------------------------------------------------
  energy-cutoff  :      600.00
  volume of cell :     1367.04
      direct lattice vectors                 reciprocal lattice vectors
     5.160451476 -0.003061970  0.000156078     0.193770346 -0.019709056 -0.018041632
     1.529788707 15.021423972  0.020485735     0.000040051  0.066591778 -0.017797720
     2.121920632  4.713483139 17.640698312    -0.000001761 -0.000077157  0.056707926
  length of vectors
     5.160452387 15.099134124 18.382429312     0.195603922  0.068929133  0.056707979

VASP's OUTCAR for polymorph S61, relaxed in r2SCAN+rVV10
  FREE ENERGIE OF THE ION-ELECTRON SYSTEM (eV)
  ---------------------------------------------------
  free  energy   TOTEN  =      -393.42838868 eV
  energy  without entropy=     -393.42838868  energy(sigma->0) =     -393.42838868
  in kB      -0.31492    -0.24279    -0.25941    -0.07449     0.02083     0.01638
  external pressure =       -0.27 kB  Pullay stress =        0.00 kB
 VOLUME and BASIS-vectors are now :
 -----------------------------------------------------------------------------
  energy-cutoff  :      600.00
  volume of cell :     1294.32
      direct lattice vectors                 reciprocal lattice vectors
     5.135435177 -0.020583769  0.052273471     0.194810415 -0.021046017 -0.016632972
     1.588712078 14.618976460  0.109807879     0.000454462  0.068487644 -0.017678706
     1.955998945  4.447843154 17.281311853    -0.000592161 -0.000371519  0.058028623
  length of vectors
     5.135742465 14.705459414 17.951406072     0.196648642  0.070734012  0.058032833

VASP's OUTCAR for polymorph S199, relaxed in r2SCAN+D3(BJ)
  FREE ENERGIE OF THE ION-ELECTRON SYSTEM (eV)
  ---------------------------------------------------
  free  energy   TOTEN  =      -405.94106207 eV
  energy  without entropy=     -405.94106207  energy(sigma->0) =     -405.94106207
 Edisp (eV)   -2.72181
  in kB       0.17947    -0.19137    -0.14666    -0.00242    -0.02118    -0.02647
  external pressure =       -0.05 kB  Pullay stress =        0.00 kB
 VOLUME and BASIS-vectors are now :
 -----------------------------------------------------------------------------
  energy-cutoff  :      600.00
  volume of cell :     1357.34
      direct lattice vectors                 reciprocal lattice vectors
     5.095235221  0.000297808  0.004238871     0.196239143  0.028291046  0.025238222
    -2.287392644 15.870584239 -0.004733406    -0.000016683  0.063011909  0.015626398
    -1.558530412 -4.162879222 16.784735462    -0.000049564  0.000010625  0.059575975
  length of vectors
     5.095236993 16.034576128 17.363350050     0.199867837  0.064920607  0.059575997

VASP's OUTCAR for polymorph S199, relaxed in r2SCAN+D4
  FREE ENERGIE OF THE ION-ELECTRON SYSTEM (eV)
  ---------------------------------------------------
  free  energy   TOTEN  =      -405.54334475 eV
  energy  without entropy=     -405.54334475  energy(sigma->0) =     -405.54334475
  Edisp (eV):   -2.29313
  in kB       0.10711    -0.14802    -0.10996    -0.00271    -0.01163    -0.02425
  external pressure =       -0.05 kB  Pullay stress =        0.00 kB
 VOLUME and BASIS-vectors are now :
 -----------------------------------------------------------------------------
  energy-cutoff  :      600.00
  volume of cell :     1374.01
      direct lattice vectors                 reciprocal lattice vectors
     5.111496578 -0.000106379  0.004577358     0.195615519  0.028177756  0.025111087
    -2.295931049 15.942472434 -0.004115600    -0.000012622  0.062727725  0.015553015
    -1.562126716 -4.180732833 16.860277642    -0.000053110  0.000007662  0.059307983
  length of vectors
     5.111498628 16.106947061 17.440978444     0.199223452  0.064627115  0.059308008

VASP's OUTCAR for polymorph S199, relaxed in r2SCAN+rVV10
  FREE ENERGIE OF THE ION-ELECTRON SYSTEM (eV)
  ---------------------------------------------------
  free  energy   TOTEN  =      -393.30559032 eV
  energy  without entropy=     -393.30559032  energy(sigma->0) =     -393.30559032
  in kB      -0.21907    -0.12294    -0.14515    -0.04872    -0.00139     0.06312
  external pressure =       -0.16 kB  Pullay stress =        0.00 kB
 VOLUME and BASIS-vectors are now :
 -----------------------------------------------------------------------------
  energy-cutoff  :      600.00
  volume of cell :     1302.99
      direct lattice vectors                 reciprocal lattice vectors
     5.085772747 -0.004272536  0.002732529     0.196637117  0.028714384  0.025980633
    -2.270997925 15.545659262  0.006868584     0.000045478  0.064326241  0.015935269
    -1.581397037 -4.081343833 16.479761289    -0.000032624 -0.000031572  0.060669541
  length of vectors
     5.085775276 15.710665188 17.051120674     0.200413734  0.066270659  0.060669558

VASP's OUTCAR for polymorph S17, relaxed in r2SCAN+D3(BJ)
  FREE ENERGIE OF THE ION-ELECTRON SYSTEM (eV)
  ---------------------------------------------------
  free  energy   TOTEN  =      -406.12590736 eV
  energy  without entropy=     -406.12590736  energy(sigma->0) =     -406.12590736
 Edisp (eV)   -2.76725
  in kB      -0.20770    -0.12655    -0.24088    -0.01423     0.02297     0.00288
  external pressure =       -0.19 kB  Pullay stress =        0.00 kB
 VOLUME and BASIS-vectors are now :
 -----------------------------------------------------------------------------
  energy-cutoff  :      600.00
  volume of cell :     1333.47
      direct lattice vectors                 reciprocal lattice vectors
     5.213408539 -0.000378747 -0.001451790     0.191816700  0.027105552  0.005892849
    -1.969307405 13.939550344 -0.015807691     0.000008652  0.071753555  0.012351363
    -0.117401548 -3.159178222 18.352896111     0.000015181  0.000063947  0.054498418
  length of vectors
     5.213408755 14.077978738 18.623184095     0.193811978  0.072808851  0.054498458

VASP's OUTCAR for polymorph S17, relaxed in r2SCAN+D4
  FREE ENERGIE OF THE ION-ELECTRON SYSTEM (eV)
  ---------------------------------------------------
  free  energy   TOTEN  =      -405.72158735 eV
  energy  without entropy=     -405.72158735  energy(sigma->0) =     -405.72158735
  Edisp (eV):   -2.32499
  in kB      -0.20914    -0.12197    -0.27735    -0.03214     0.00392    -0.00644
  external pressure =       -0.20 kB  Pullay stress =        0.00 kB
 VOLUME and BASIS-vectors are now :
 -----------------------------------------------------------------------------
  energy-cutoff  :      600.00
  volume of cell :     1353.45
      direct lattice vectors                 reciprocal lattice vectors
     5.222781873 -0.001946049 -0.003120372     0.191482426  0.026969204  0.005915831
    -1.976960028 14.039627822 -0.014281904     0.000033879  0.071244214  0.012272776
    -0.122462120 -3.180354259 18.462489509     0.000032389  0.000059670  0.054174370
  length of vectors
     5.222783167 14.178142485 18.734811690     0.193462799  0.072293570  0.054174413

VASP's OUTCAR for polymorph S17, relaxed in r2SCAN+rVV10
  FREE ENERGIE OF THE ION-ELECTRON SYSTEM (eV)
  ---------------------------------------------------
  free  energy   TOTEN  =      -393.51775761 eV
  energy  without entropy=     -393.51775761  energy(sigma->0) =     -393.51775761
  in kB      -0.08471    -0.18703    -0.16712    -0.01165    -0.03795     0.05290
  external pressure =       -0.15 kB  Pullay stress =        0.00 kB
 VOLUME and BASIS-vectors are now :
 -----------------------------------------------------------------------------
  energy-cutoff  :      600.00
  volume of cell :     1279.54
      direct lattice vectors                 reciprocal lattice vectors
     5.200285553  0.001821291 -0.003991777     0.192291854  0.027725912  0.005773959
    -1.968134828 13.648641170  0.006108058    -0.000016054  0.073259453  0.012511066
    -0.097393846 -3.078403497 18.025690302     0.000042588 -0.000018684  0.055473417
  length of vectors
     5.200287404 13.789815002 18.286923320     0.194366206  0.074320081  0.055473436

VASP's OUTCAR for polymorph S305, relaxed in r2SCAN+D3(BJ)
  FREE ENERGIE OF THE ION-ELECTRON SYSTEM (eV)
  ---------------------------------------------------
  free  energy   TOTEN  =      -405.93924322 eV
  energy  without entropy=     -405.93924322  energy(sigma->0) =     -405.93924322
 Edisp (eV)   -2.67471
  in kB      -0.16606    -0.24531    -0.22707     0.02443     0.00925    -0.02994
  external pressure =       -0.21 kB  Pullay stress =        0.00 kB
 VOLUME and BASIS-vectors are now :
 -----------------------------------------------------------------------------
  energy-cutoff  :      600.00
  volume of cell :     1383.40
      direct lattice vectors                 reciprocal lattice vectors
     5.073228687 -0.000006103 -0.002668734     0.197099855 -0.006020839 -0.025226385
     0.512372781 16.687592933  0.020426573    -0.000014013  0.059957965 -0.026775880
     2.315449341  7.301422342 16.348519150     0.000032192 -0.000075897  0.061196957
  length of vectors
     5.073229389 16.695469476 18.053978848     0.198798828  0.065665101  0.061197012

VASP's OUTCAR for polymorph S305, relaxed in r2SCAN+D4
  FREE ENERGIE OF THE ION-ELECTRON SYSTEM (eV)
  ---------------------------------------------------
  free  energy   TOTEN  =      -405.55425310 eV
  energy  without entropy=     -405.55425310  energy(sigma->0) =     -405.55425310
  Edisp (eV):   -2.25546
  in kB      -0.18249    -0.24634    -0.21754     0.01774     0.02478    -0.02229
  external pressure =       -0.22 kB  Pullay stress =        0.00 kB
 VOLUME and BASIS-vectors are now :
 -----------------------------------------------------------------------------
  energy-cutoff  :      600.00
  volume of cell :     1402.47
      direct lattice vectors                 reciprocal lattice vectors
     5.090590901  0.000525148 -0.001290857     0.196435090 -0.005993913 -0.025150255
     0.515859150 16.776109992  0.030945614    -0.000012920  0.059658185 -0.026679289
     2.328558493  7.350425700 16.435331839     0.000015453 -0.000112799  0.060892786
  length of vectors
     5.090591091 16.784067885 18.154092522     0.198129268  0.065351998  0.060892892

VASP's OUTCAR for polymorph S305, relaxed in r2SCAN+rVV10
  FREE ENERGIE OF THE ION-ELECTRON SYSTEM (eV)
  ---------------------------------------------------
  free  energy   TOTEN  =      -393.27473406 eV
  energy  without entropy=     -393.27473406  energy(sigma->0) =     -393.27473406
  in kB      -0.19948    -0.26742    -0.18922     0.02353    -0.02615    -0.01755
  external pressure =       -0.22 kB  Pullay stress =        0.00 kB
 VOLUME and BASIS-vectors are now :
 -----------------------------------------------------------------------------
  energy-cutoff  :      600.00
  volume of cell :     1324.73
      direct lattice vectors                 reciprocal lattice vectors
     5.029043145  0.020795388 -0.003476898     0.198849059 -0.005319919 -0.025923202
     0.440108972 16.405461490  0.009239807    -0.000270907  0.060977861 -0.027135381
     2.285287604  7.157330427 16.060935180     0.000043203 -0.000036232  0.062272874
  length of vectors
     5.029087341 16.411366427 17.731428513     0.200602249  0.066743553  0.062272900

VASP's OUTCAR for polymorph S2, relaxed in r2SCAN+D3(BJ)
  FREE ENERGIE OF THE ION-ELECTRON SYSTEM (eV)
  ---------------------------------------------------
  free  energy   TOTEN  =      -406.18636750 eV
  energy  without entropy=     -406.18636750  energy(sigma->0) =     -406.18636750
 Edisp (eV)   -2.78491
  in kB      -0.12155    -0.14527    -0.00543     0.02825    -0.09882    -0.04573
  external pressure =       -0.09 kB  Pullay stress =        0.00 kB
 VOLUME and BASIS-vectors are now :
 -----------------------------------------------------------------------------
  energy-cutoff  :      600.00
  volume of cell :     1326.07
      direct lattice vectors                 reciprocal lattice vectors
     5.233008418  0.003991150  0.000003445     0.191074538  0.026378421  0.015845328
    -1.935496607 14.012015113  0.013207954    -0.000054424  0.071348113  0.012402955
    -1.065316800 -3.143782298 18.079961668     0.000000003 -0.000052127  0.055300788
  length of vectors
     5.233009940 14.145065892 18.382145711     0.193536494  0.072418158  0.055300813

VASP's OUTCAR for polymorph S2, relaxed in r2SCAN+D4
  FREE ENERGIE OF THE ION-ELECTRON SYSTEM (eV)
  ---------------------------------------------------
  free  energy   TOTEN  =      -405.77946733 eV
  energy  without entropy=     -405.77946733  energy(sigma->0) =     -405.77946733
  Edisp (eV):   -2.33757
  in kB      -0.08306    -0.10787    -0.10857    -0.04875    -0.03447     0.01229
  external pressure =       -0.10 kB  Pullay stress =        0.00 kB
 VOLUME and BASIS-vectors are now :
 -----------------------------------------------------------------------------
  energy-cutoff  :      600.00
  volume of cell :     1346.73
      direct lattice vectors                 reciprocal lattice vectors
     5.237950627  0.002014594 -0.003207516     0.190913971  0.026257878  0.015855029
    -1.942550467 14.117253860  0.010778397    -0.000019687  0.070823180  0.012334084
    -1.076084414 -3.171624663 18.209975231     0.000033639 -0.000037295  0.054910449
  length of vectors
     5.237951996 14.250279823 18.515408679     0.193362361  0.071889171  0.054910472

VASP's OUTCAR for polymorph S2, relaxed in r2SCAN+rVV10
  FREE ENERGIE OF THE ION-ELECTRON SYSTEM (eV)
  ---------------------------------------------------
  free  energy   TOTEN  =      -393.58748398 eV
  energy  without entropy=     -393.58748398  energy(sigma->0) =     -393.58748398
  in kB      -0.24982    -0.27925    -0.24669    -0.05529     0.01168     0.09152
  external pressure =       -0.26 kB  Pullay stress =        0.00 kB
 VOLUME and BASIS-vectors are now :
 -----------------------------------------------------------------------------
  energy-cutoff  :      600.00
  volume of cell :     1275.56
      direct lattice vectors                 reciprocal lattice vectors
     5.215458715  0.010418173  0.024160209     0.191602802  0.027185334  0.017395346
    -1.967838562 13.758239248  0.173670524    -0.000208033  0.072481621  0.013653130
    -1.134834531 -3.341443805 17.721736760    -0.000259175 -0.000747372  0.056270364
  length of vectors
     5.215525080 13.899341612 18.069672103     0.194302018  0.073756604  0.056275924

VASP's OUTCAR for polymorph S5, relaxed in r2SCAN+D3(BJ)
  FREE ENERGIE OF THE ION-ELECTRON SYSTEM (eV)
  ---------------------------------------------------
  free  energy   TOTEN  =      -406.14816904 eV
  energy  without entropy=     -406.14816904  energy(sigma->0) =     -406.14816904
 Edisp (eV)   -2.76436
  in kB      -0.18018    -0.14266    -0.06026     0.05854    -0.00821    -0.08534
  external pressure =       -0.13 kB  Pullay stress =        0.00 kB
 VOLUME and BASIS-vectors are now :
 -----------------------------------------------------------------------------
  energy-cutoff  :      600.00
  volume of cell :     1338.48
      direct lattice vectors                 reciprocal lattice vectors
     5.151554646 -0.005717810 -0.000687086     0.194124997  0.006756750  0.010039940
    -0.504977194 14.520223539 -0.008050367     0.000078248  0.068879656  0.013476013
    -0.803750354 -3.500461256 17.896499263     0.000007488  0.000031243  0.055883297
  length of vectors
     5.151557865 14.529004040 18.253326533     0.194501847  0.070185583  0.055883306

VASP's OUTCAR for polymorph S5, relaxed in r2SCAN+D4
  FREE ENERGIE OF THE ION-ELECTRON SYSTEM (eV)
  ---------------------------------------------------
  free  energy   TOTEN  =      -405.74462580 eV
  energy  without entropy=     -405.74462580  energy(sigma->0) =     -405.74462580
  Edisp (eV):   -2.32145
  in kB      -0.11845    -0.12031    -0.21393    -0.04296    -0.04882     0.06532
  external pressure =       -0.15 kB  Pullay stress =        0.00 kB
 VOLUME and BASIS-vectors are now :
 -----------------------------------------------------------------------------
  energy-cutoff  :      600.00
  volume of cell :     1358.88
      direct lattice vectors                 reciprocal lattice vectors
     5.163581025 -0.010531672 -0.010784462     0.193699687  0.006884401  0.010341362
    -0.519536292 14.610494841  0.004787201     0.000167445  0.068445538  0.013331303
    -0.837129004 -3.506648345 18.014339089     0.000115916 -0.000014068  0.055513983
  length of vectors
     5.163603028 14.619729832 18.371548122     0.194097675  0.069731939  0.055514105

VASP's OUTCAR for polymorph S5, relaxed in r2SCAN+rVV10
  FREE ENERGIE OF THE ION-ELECTRON SYSTEM (eV)
  ---------------------------------------------------
  free  energy   TOTEN  =      -393.53131121 eV
  energy  without entropy=     -393.53131121  energy(sigma->0) =     -393.53131121
  in kB      -0.24923    -0.22925    -0.24404    -0.07642     0.01346     0.00662
  external pressure =       -0.24 kB  Pullay stress =        0.00 kB
 VOLUME and BASIS-vectors are now :
 -----------------------------------------------------------------------------
  energy-cutoff  :      600.00
  volume of cell :     1288.02
      direct lattice vectors                 reciprocal lattice vectors
     5.121868230 -0.005732429  0.032900896     0.195175241  0.006461859  0.011403294
    -0.469967541 14.276687038 -0.046294189    -0.000007883  0.070087579  0.013438761
    -0.917575468 -3.378491940 17.619413405    -0.000364473  0.000172086  0.056769595
  length of vectors
     5.121977108 14.284495280 17.963849288     0.195614839  0.071364341  0.056771026

VASP's OUTCAR for polymorph S322, relaxed in r2SCAN+D3(BJ)
  FREE ENERGIE OF THE ION-ELECTRON SYSTEM (eV)
  ---------------------------------------------------
  free  energy   TOTEN  =      -405.89317402 eV
  energy  without entropy=     -405.89317402  energy(sigma->0) =     -405.89317402
 Edisp (eV)   -2.70060
  in kB      -0.08364    -0.07615    -0.05723    -0.06830    -0.01984     0.01673
  external pressure =       -0.07 kB  Pullay stress =        0.00 kB
 VOLUME and BASIS-vectors are now :
 -----------------------------------------------------------------------------
  energy-cutoff  :      600.00
  volume of cell :     1366.19
      direct lattice vectors                 reciprocal lattice vectors
     5.096655049 -0.004245249  0.003010781     0.196210646  0.019192313  0.021090204
    -1.562742834 16.003233001 -0.024290069     0.000042470  0.062516193  0.016255166
    -1.375073639 -4.356141582 16.756998519    -0.000035192  0.000087172  0.059696332
  length of vectors
     5.096657706 16.079372552 17.368471330     0.198271932  0.064594943  0.059696406

VASP's OUTCAR for polymorph S322, relaxed in r2SCAN+D4
  FREE ENERGIE OF THE ION-ELECTRON SYSTEM (eV)
  ---------------------------------------------------
  free  energy   TOTEN  =      -405.50047978 eV
  energy  without entropy=     -405.50047978  energy(sigma->0) =     -405.50047978
  Edisp (eV):   -2.26901
  in kB       0.08878    -0.19860    -0.18210     0.05032     0.03895    -0.02357
  external pressure =       -0.10 kB  Pullay stress =        0.00 kB
 VOLUME and BASIS-vectors are now :
 -----------------------------------------------------------------------------
  energy-cutoff  :      600.00
  volume of cell :     1386.61
      direct lattice vectors                 reciprocal lattice vectors
     5.107623662 -0.010551012  0.000089566     0.195825246  0.019291859  0.021070742
    -1.585699092 16.115017402 -0.017499589     0.000127966  0.062084035  0.016137051
    -1.382234540 -4.378013486 16.854481607    -0.000000908  0.000064358  0.059348043
  length of vectors
     5.107634560 16.192854403 17.468575347     0.197898153  0.064147083  0.059348078

VASP's OUTCAR for polymorph S322, relaxed in r2SCAN+rVV10
  FREE ENERGIE OF THE ION-ELECTRON SYSTEM (eV)
  ---------------------------------------------------
  free  energy   TOTEN  =      -393.25161874 eV
  energy  without entropy=     -393.25161874  energy(sigma->0) =     -393.25161874
  in kB      -0.09093    -0.24714    -0.29148    -0.02692     0.00384    -0.06200
  external pressure =       -0.21 kB  Pullay stress =        0.00 kB
 VOLUME and BASIS-vectors are now :
 -----------------------------------------------------------------------------
  energy-cutoff  :      600.00
  volume of cell :     1311.61
      direct lattice vectors                 reciprocal lattice vectors
     5.063121797 -0.041420497 -0.005293391     0.197673951  0.017730559  0.021324510
    -1.410490787 15.767343211 -0.035007514     0.000536599  0.063506465  0.016321233
    -1.396681235 -4.216618220 16.452922103     0.000064739  0.000140830  0.060821065
  length of vectors
     5.063293988 15.830344965 17.041984433     0.199609865  0.065572416  0.060821263

VASP's OUTCAR for polymorph S7, relaxed in r2SCAN+D3(BJ)
  FREE ENERGIE OF THE ION-ELECTRON SYSTEM (eV)
  ---------------------------------------------------
  free  energy   TOTEN  =      -406.15425169 eV
  energy  without entropy=     -406.15425169  energy(sigma->0) =     -406.15425169
 Edisp (eV)   -2.76534
  in kB      -0.04556    -0.12674    -0.19021     0.07587    -0.00588    -0.00686
  external pressure =       -0.12 kB  Pullay stress =        0.00 kB
 VOLUME and BASIS-vectors are now :
 -----------------------------------------------------------------------------
  energy-cutoff  :      600.00
  volume of cell :     1337.09
      direct lattice vectors                 reciprocal lattice vectors
     5.218108581 -0.005314332  0.003602883     0.191629245 -0.012535706 -0.002450345
     0.953532627 14.572110303  0.021650665     0.000081805  0.068644483 -0.017227472
     0.513656788  4.413839146 17.589796209    -0.000039352 -0.000081924  0.056872848
  length of vectors
     5.218112531 14.603290448 18.142401990     0.192054460  0.070773283  0.056872921

VASP's OUTCAR for polymorph S7, relaxed in r2SCAN+D4
  FREE ENERGIE OF THE ION-ELECTRON SYSTEM (eV)
  ---------------------------------------------------
  free  energy   TOTEN  =      -405.74891677 eV
  energy  without entropy=     -405.74891677  energy(sigma->0) =     -405.74891677
  Edisp (eV):   -2.32758
  in kB      -0.03998    -0.11202    -0.18912     0.10946    -0.01435    -0.00214
  external pressure =       -0.11 kB  Pullay stress =        0.00 kB
 VOLUME and BASIS-vectors are now :
 -----------------------------------------------------------------------------
  energy-cutoff  :      600.00
  volume of cell :     1354.76
      direct lattice vectors                 reciprocal lattice vectors
     5.228437903 -0.006072019  0.005264885     0.191249789 -0.012429618 -0.002492089
     0.953368180 14.663321230  0.028884759     0.000096527  0.068224930 -0.017174965
     0.519549878  4.449650627 17.678478429    -0.000057114 -0.000107771  0.056594758
  length of vectors
     5.228444080 14.694309603 18.237267404     0.191669476  0.070353606  0.056594890

VASP's OUTCAR for polymorph S7, relaxed in r2SCAN+rVV10
  FREE ENERGIE OF THE ION-ELECTRON SYSTEM (eV)
  ---------------------------------------------------
  free  energy   TOTEN  =      -393.54598321 eV
  energy  without entropy=     -393.54598321  energy(sigma->0) =     -393.54598321
  in kB      -0.36488    -0.21441    -0.28337    -0.10490    -0.04573    -0.15012
  external pressure =       -0.29 kB  Pullay stress =        0.00 kB
 VOLUME and BASIS-vectors are now :
 -----------------------------------------------------------------------------
  energy-cutoff  :      600.00
  volume of cell :     1283.35
      direct lattice vectors                 reciprocal lattice vectors
     5.201563263 -0.031414842  0.027558192     0.192171279 -0.014159010 -0.001301591
     1.051686396 14.279501317 -0.061220592     0.000516371  0.069916269 -0.017763413
     0.439567852  4.380019463 17.252405224    -0.000305133  0.000270717  0.057901978
  length of vectors
     5.201731127 14.318308213 17.805147469     0.192696581  0.072139380  0.057903415

VASP's OUTCAR for polymorph S8, relaxed in r2SCAN+D3(BJ)
  FREE ENERGIE OF THE ION-ELECTRON SYSTEM (eV)
  ---------------------------------------------------
  free  energy   TOTEN  =      -406.05997548 eV
  energy  without entropy=     -406.05997548  energy(sigma->0) =     -406.05997548
 Edisp (eV)   -2.78265
  in kB      -0.12450    -0.15523     0.00561     0.06541     0.10158     0.00930
  external pressure =       -0.09 kB  Pullay stress =        0.00 kB
 VOLUME and BASIS-vectors are now :
 -----------------------------------------------------------------------------
  energy-cutoff  :      600.00
  volume of cell :     1325.58
      direct lattice vectors                 reciprocal lattice vectors
     5.167992696 -0.002774832  0.006253672     0.193475871  0.019026980  0.027329250
    -1.523116482 15.453849438  0.023645310     0.000021339  0.064693960  0.011071384
    -2.064436033 -2.838681227 16.591384129    -0.000072956 -0.000099371  0.060246167
  length of vectors
     5.167997225 15.528744488 16.958597659     0.196320724  0.065634476  0.060246294

VASP's OUTCAR for polymorph S8, relaxed in r2SCAN+D4
  FREE ENERGIE OF THE ION-ELECTRON SYSTEM (eV)
  ---------------------------------------------------
  free  energy   TOTEN  =      -405.65091811 eV
  energy  without entropy=     -405.65091811  energy(sigma->0) =     -405.65091811
  Edisp (eV):   -2.33620
  in kB      -0.05745    -0.15390    -0.14534    -0.04330     0.04063     0.04991
  external pressure =       -0.12 kB  Pullay stress =        0.00 kB
 VOLUME and BASIS-vectors are now :
 -----------------------------------------------------------------------------
  energy-cutoff  :      600.00
  volume of cell :     1344.43
      direct lattice vectors                 reciprocal lattice vectors
     5.174815657 -0.003297623  0.012723127     0.193189692  0.018908673  0.026826092
    -1.526664734 15.522593264  0.053091677     0.000014354  0.064386527  0.010849966
    -2.046337553 -2.817553772 16.722805657    -0.000147029 -0.000218801  0.059743722
  length of vectors
     5.174832349 15.597577555 17.081520297     0.195957736  0.065294309  0.059744303
